# A search for the whole electrode reaction for F1-1: K6CaPbSe4O12F2

Its self-consistent runs, the preliminary ones and those for corrections included. Energies and band edges depend on the cutoff and k-points, and different programs and functionals share no zero
| Program | Functional | Cutoff (eV) | Cell | Å³/atom | k-points | Energy (eV) | Pressure (GPa) | Largest force (eV/Å) |
| --- | --- | --- | --- | --- | --- | --- | --- | --- |
| VASP | r2scan+rvv10 (spin) | 500 | Ca1F2 | 13.533 | 10 | −30.16720 |  | 0.0000 |
| VASP | r2scan+rvv10 | 600 | Ca1F2 | 13.219 | 8 | −30.17697 | 0.034 | 0.0000 |
| VASP | r2scan+rvv10 | 600 | Ca1F2 | 13.219 | 29 | −30.17707 | 0.015 | 0.0000 |
| VASP | r2scan+rvv10 (spin) | 500 | K4Se2O6 | 18.960 | 8 | −115.28566 |  | 0.1335 |
| VASP | r2scan+rvv10 | 600 | K4Se2O6 | 18.366 | 6 | −115.31293 | −0.014 | 0.0035 |
| VASP | r2scan+rvv10 | 600 | K4Se2O6 | 18.366 | 23 | −115.31324 | 0.005 | 0.0033 |
| VASP | r2scan+rvv10 (spin) | 500 | Pb2Se2O6 | 15.970 | 14 | −185.67066 |  | 0.1150 |
| VASP | r2scan+rvv10 | 600 | Pb2Se2O6 | 15.567 | 11 | −185.69575 | 0.042 | 0.0100 |
| VASP | r2scan+rvv10 | 600 | Pb2Se2O6 | 15.567 | 48 | −185.69539 | 0.017 | 0.0103 |
| VASP | r2scan+rvv10 (spin) | 500 | Ca1O1 | 13.799 | 16 | −24.02246 |  | 0.0000 |
| VASP | r2scan+rvv10 | 600 | Ca1O1 | 13.624 | 10 | −24.03012 | 0.025 | 0.0000 |
| VASP | r2scan+rvv10 | 600 | Ca1O1 | 13.624 | 35 | −24.03066 | 0.009 | 0.0000 |
| VASP | r2scan+rvv10 (spin) | 500 | Li1F1 | 8.176 | 20 | −13.27824 |  | 0.0000 |
| VASP | r2scan+rvv10 | 600 | Li1F1 | 7.865 | 16 | −13.28396 | 0.098 | 0.0000 |
| VASP | r2scan+rvv10 | 600 | Li1F1 | 7.865 | 56 | −13.28395 | −0.220 | 0.0000 |
| VASP | r2scan+rvv10 (spin) | 500 | Li2O1 | 7.961 | 16 | −19.90133 |  | 0.0000 |
| VASP | r2scan+rvv10 | 600 | Li2O1 | 7.968 | 10 | −19.90801 | 0.002 | 0.0000 |
| VASP | r2scan+rvv10 | 600 | Li2O1 | 7.968 | 35 | −19.90823 | 0.003 | 0.0000 |
| VASP | r2scan+rvv10 (spin) | 500 | Li30Pb8 | 19.322 | 3 | −579.78256 |  | 0.0607 |
| VASP | r2scan+rvv10 | 600 | Li30Pb8 | 19.120 | 4 | −580.10909 | 0.016 | 0.0137 |
| VASP | r2scan+rvv10 | 600 | Li30Pb8 | 19.120 | 8 | −580.08056 | −0.078 | 0.0127 |
| VASP | r2scan+rvv10 (spin) | 500 | K2Li2Se2 | 24.420 | 9 | −61.24470 |  | 0.0220 |
| VASP | r2scan+rvv10 | 600 | K2Li2Se2 | 23.935 | 9 | −61.27092 | 0.011 | 0.0176 |
| VASP | r2scan+rvv10 | 600 | K2Li2Se2 | 23.935 | 24 | −61.27212 | −0.039 | 0.0174 |
| VASP | r2scan+rvv10 (spin) | 500 | K1 | 78.046 | 8 | −8.09404 |  | 0.0000 |
| VASP | r2scan+rvv10 (spin) | 600 | K1 | 74.975 | 16 | −8.14688 | 0.007 | 0.0000 |
| VASP | r2scan+rvv10 (spin) | 600 | K1 | 75.106 | 16 | −8.14689 | 0.002 | 0.0000 |
| VASP | r2scan+rvv10 | 600 | K1 | 74.975 | 56 | −8.15328 | −0.002 | 0.0000 |
